# A search for the first reaction for S3: Ba3Ta4Ga13

Its self-consistent runs, the preliminary ones and those for corrections included. Energies and band edges depend on the cutoff and k-points, and different programs and functionals share no zero
| Program | Functional | Cutoff (eV) | Cell | Å³/atom | k-points | Energy (eV) | Pressure (GPa) | Largest force (eV/Å) |
| --- | --- | --- | --- | --- | --- | --- | --- | --- |
| VASP | r2scan+rvv10 (spin) | 500 | Ba1Ga2 | 28.707 | 15 | −51.00411 |  | 0.0000 |
| VASP | r2scan+rvv10 | 600 | Ba1Ga2 | 28.272 | 15 | −51.02830 | 0.007 | 0.0000 |
| VASP | r2scan+rvv10 | 600 | Ba1Ga2 | 28.272 | 114 | −51.05437 | 0.222 | 0.0000 |
| VASP | r2scan+rvv10 (spin) | 500 | Ba1Ga4 | 22.231 | 12 | −73.85147 |  | 0.1850 |
| VASP | r2scan+rvv10 | 600 | Ba1Ga4 | 22.126 | 12 | −73.86930 | −0.088 | 0.0120 |
| VASP | r2scan+rvv10 | 600 | Ba1Ga4 | 22.126 | 48 | −73.90116 | −0.183 | 0.2568 |
| VASP | r2scan+rvv10 | 600 | Ba1Ga4 | 22.015 | 48 | −73.90841 | 0.014 | 0.0093 |
| VASP | r2scan+rvv10 (spin) | 500 | Ta6Ga4 | 16.496 | 11 | −351.79909 |  | 0.3472 |
| VASP | r2scan+rvv10 | 600 | Ta6Ga4 | 16.284 | 12 | −351.97831 | 0.094 | 0.0262 |
| VASP | r2scan+rvv10 (spin) | 500 | Ta6Ga4 | 16.284 | 27 | −351.90758 |  | 0.0653 |
| VASP | r2scan+rvv10 | 500 | Ta6Ga4 | 16.284 | 27 | −351.90759 |  | 0.0655 |
| VASP | r2scan+rvv10 | 600 | Ta6Ga4 | 16.284 | 42 | −351.94424 | 0.159 | 0.0367 |
| VASP | r2scan+rvv10 (spin) | 500 | Ba2Cu4Ga6 | 18.499 | 8 | −167.19180 |  | 0.2896 |
| VASP | r2scan+rvv10 | 600 | Ba2Cu4Ga6 | 18.387 | 14 | −167.28300 | −0.052 | 0.0033 |
| VASP | r2scan+rvv10 (spin) | 500 | Ba2Cu4Ga6 | 18.387 | 26 | −167.36287 |  | 0.0279 |
| VASP | r2scan+rvv10 | 500 | Ba2Cu4Ga6 | 18.387 | 26 | −167.36280 |  | 0.0278 |
| VASP | r2scan+rvv10 | 600 | Ba2Cu4Ga6 | 18.387 | 45 | −167.32449 | −0.123 | 0.0448 |
| VASP | r2scan+rvv10 (spin) | 500 | Ta4Ga4Cu4 | 14.224 | 12 | −292.15919 |  | 0.2839 |
| VASP | r2scan+rvv10 | 600 | Ta4Ga4Cu4 | 14.040 | 15 | −292.17158 | 0.218 | 0.0013 |
| VASP | r2scan+rvv10 (spin) | 500 | Ta4Ga4Cu4 | 14.040 | 40 | −292.21803 |  | 0.0210 |
| VASP | r2scan+rvv10 | 500 | Ta4Ga4Cu4 | 14.040 | 40 | −292.21803 |  | 0.0212 |
| VASP | r2scan+rvv10 | 600 | Ta4Ga4Cu4 | 14.040 | 63 | −292.19477 | 0.076 | 0.0267 |
